# Ordering by a cluster expansion and Monte Carlo: LiGaPdI4

DFT here is VASP in r²SCAN+rVV10.

## The cells

The lattice of LiGaPdI4 (F3), in its primitive cell (Å, degrees and fractional coordinates), with the shared sites' fillings Li 0.5, Pd 0.5
P1; a 7.509, b 8.197, c 14.768, α 74.2, β 89.8, γ 89.2
Ga 0.957 0.804 0.415
Ga 0.058 0.535 0.927
Li/Pd 0.722 0.066 0.383
Li/Pd 0.287 0.832 0.866
Li/Pd 0.324 0.020 0.440
Li/Pd 0.669 0.790 0.930
I 0.474 0.600 0.801
I 0.518 0.856 0.308
I 0.176 0.717 0.553
I 0.829 0.979 0.067
I 0.337 0.224 0.070
I 0.648 0.962 0.571
I 0.024 0.117 0.296
I 0.962 0.848 0.801
Ga 0.841 0.242 0.496
Ga 0.137 0.021 0.998
Li/Pd 0.711 0.563 0.376
Li/Pd 0.283 0.311 0.883
Li/Pd 0.316 0.525 0.438
Li/Pd 0.672 0.299 0.931
I 0.504 0.101 0.814
I 0.492 0.346 0.316
I 0.156 0.211 0.564
I 0.785 0.484 0.050
I 0.328 0.740 0.058
I 0.655 0.461 0.564
I 0.025 0.606 0.299
I 0.972 0.332 0.803
The framework's group is Cm, but its mean structure, from which this lattice is taken, is too distorted to keep it. So sites which that group would make equivalent are fitted separately, and can come out unequal.

The last line of VASP's OSZICAR on the fine mesh, in eV for the primitive cell
F3-1, 28 atoms: 1 F= -.55308648E+03 E0= -.55308648E+03  d E =-.689637E-91
O2, 28 atoms: 1 F= -.55206646E+03 E0= -.55206646E+03  d E =-.646920E-12
O3, 28 atoms: 1 F= -.55199815E+03 E0= -.55199815E+03  d E =-.486795E-49
O4, 28 atoms: 1 F= -.55199553E+03 E0= -.55199553E+03  d E =-.945566E-46
O5, 28 atoms: 1 F= -.55142351E+03 E0= -.55142351E+03  d E =-.365793E-15
O6, 28 atoms: 1 F= -.55140433E+03 E0= -.55140433E+03  d E =-.293697E-18
O7, 28 atoms: 1 F= -.55115243E+03 E0= -.55114947E+03  d E =-.592039E-02  mag=     1.9593
O8, 28 atoms: 1 F= -.55115140E+03 E0= -.55114946E+03  d E =-.388931E-02  mag=     1.9755
O9, 28 atoms: 1 F= -.55112726E+03 E0= -.55112726E+03  d E =-.401575E-10  mag=     2.0046
O10, 28 atoms: 1 F= -.54946827E+03 E0= -.54945887E+03  d E =-.187910E-01  mag=     1.9019

Orderings in DFT, in meV per atom from the lowest. Those without an earlier name are named O with their rank
| Ordering | Atoms | Space group | Volume (Å³/atom) | Gap in r²SCAN+rVV10 (eV) | DFT | Predicted with it left out |
| --- | --- | --- | --- | --- | --- | --- |
| F3-1 | 28 | P1 | 31.04 | 1.069 | 0.00 | −0.69 |
| O2 | 28 | P1 | 31.97 | 1.129 | 36.43 | 43.91 |
| O3 | 28 | P1 | 32.06 | 0.614 | 38.87 | 47.14 |
| O4 | 28 | P1 | 32.11 | 0.609 | 38.96 | 50.25 |
| O5 | 28 | P1 | 31.77 | 0.420 | 59.39 | 59.15 |
| O6 | 28 | P1 | 32.04 | 0.437 | 60.08 | 60.90 |
| O7 | 28 | P1 | 31.73 | 0.150 | 69.18 | 60.61 |
| O8 | 28 | P1 | 31.49 | 0.143 | 69.18 | 60.95 |
| O9 | 28 | P1 | 31.55 | 0.160 | 69.97 | 55.51 |
| O10 | 28 | P1 | 31.78 | 0.000 | 129.56 | 142.93 |

## The lowest new orderings as DFT relaxed them

O2: a 7.456, b 8.251, c 15.026, α 75.9, β 88.4, γ 86.8
Ga 0.046 0.877 0.394
Ga 0.078 0.563 0.916
Pd 0.755 0.058 0.392
Pd 0.254 0.817 0.894
Pd 0.344 0.847 0.450
Li 0.658 0.818 0.938
I 0.467 0.596 0.809
I 0.528 0.895 0.294
I 0.134 0.681 0.575
I 0.838 0.012 0.048
I 0.352 0.245 0.067
I 0.641 0.918 0.566
I 0.010 0.171 0.270
I 0.949 0.858 0.798
Ga 0.836 0.195 0.506
Ga 0.157 0.037 0.975
Li 0.673 0.591 0.369
Pd 0.253 0.316 0.892
Li 0.282 0.484 0.450
Li 0.660 0.314 0.932
I 0.470 0.094 0.811
I 0.505 0.349 0.323
I 0.156 0.178 0.563
I 0.832 0.513 0.044
I 0.350 0.750 0.070
I 0.659 0.433 0.560
I 0.017 0.632 0.310
I 0.952 0.365 0.795
Energy 36.43 meV per atom.

O3: a 7.512, b 8.103, c 15.155, α 76.7, β 89.3, γ 88.7
Ga 0.921 0.809 0.415
Ga 0.934 0.672 0.890
Pd 0.739 0.070 0.395
Pd 0.244 0.773 0.906
Li 0.336 0.057 0.428
Pd 0.662 0.727 0.960
I 0.442 0.555 0.813
I 0.524 0.860 0.310
I 0.160 0.755 0.540
I 0.832 0.954 0.082
I 0.305 0.186 0.042
I 0.644 0.995 0.570
I 0.041 0.112 0.297
I 0.071 0.948 0.765
Ga 0.832 0.282 0.478
Ga 0.137 0.930 0.014
Pd 0.738 0.570 0.395
Li 0.275 0.255 0.845
Li 0.339 0.556 0.428
Li 0.665 0.279 0.930
I 0.570 0.019 0.840
I 0.520 0.357 0.313
I 0.152 0.259 0.543
I 0.814 0.452 0.059
I 0.345 0.654 0.078
I 0.636 0.491 0.569
I 0.040 0.610 0.298
I 0.944 0.421 0.803
Energy 38.87 meV per atom.

O4: a 7.509, b 8.118, c 15.468, α 72.6, β 89.2, γ 88.5
Ga 0.058 0.688 0.389
Ga 0.072 0.542 0.915
Li 0.718 0.148 0.346
Pd 0.251 0.802 0.897
Li 0.325 0.038 0.428
Li 0.651 0.789 0.933
I 0.464 0.598 0.811
I 0.551 0.880 0.314
I 0.174 0.742 0.556
I 0.834 0.970 0.048
I 0.349 0.203 0.067
I 0.685 0.022 0.543
I 0.049 0.025 0.301
I 0.952 0.852 0.798
Ga 0.854 0.306 0.514
Ga 0.152 0.008 0.979
Pd 0.748 0.570 0.406
Pd 0.252 0.300 0.894
Pd 0.329 0.562 0.459
Li 0.654 0.278 0.926
I 0.472 0.094 0.813
I 0.422 0.389 0.339
I 0.158 0.215 0.583
I 0.824 0.468 0.038
I 0.344 0.707 0.071
I 0.643 0.519 0.578
I 0.924 0.535 0.265
I 0.953 0.358 0.796
Energy 38.96 meV per atom.

O5: a 7.573, b 8.242, c 15.080, α 71.2, β 90.6, γ 87.5
Ga 0.911 0.786 0.415
Ga 0.030 0.527 0.898
Pd 0.735 0.056 0.392
Li 0.353 0.789 0.874
Li 0.332 0.024 0.434
Pd 0.616 0.811 0.987
I 0.466 0.575 0.787
I 0.520 0.861 0.309
I 0.157 0.707 0.545
I 0.832 0.011 0.064
I 0.360 0.259 0.073
I 0.643 0.949 0.572
I 0.033 0.110 0.295
I 0.012 0.846 0.799
Ga 0.833 0.250 0.476
Ga 0.150 0.057 0.009
Pd 0.735 0.553 0.393
Pd 0.257 0.308 0.892
Li 0.328 0.515 0.434
Li 0.656 0.300 0.923
I 0.497 0.090 0.830
I 0.514 0.360 0.309
I 0.150 0.203 0.552
I 0.810 0.520 0.030
I 0.307 0.752 0.067
I 0.633 0.438 0.570
I 0.029 0.612 0.293
I 0.959 0.338 0.786
Energy 59.39 meV per atom.

O6: a 7.583, b 8.262, c 14.792, α 75.8, β 87.8, γ 87.2
Ga 0.958 0.834 0.396
Ga 0.080 0.553 0.917
Pd 0.732 0.059 0.393
Pd 0.255 0.807 0.893
Li 0.334 0.033 0.426
Li 0.663 0.815 0.938
I 0.468 0.589 0.805
I 0.525 0.897 0.292
I 0.177 0.706 0.528
I 0.844 0.006 0.050
I 0.356 0.243 0.067
I 0.632 0.922 0.574
I 0.031 0.138 0.287
I 0.958 0.851 0.796
Ga 0.840 0.190 0.509
Ga 0.158 0.029 0.973
Li 0.637 0.593 0.374
Pd 0.256 0.309 0.892
Pd 0.372 0.458 0.488
Li 0.660 0.302 0.930
I 0.475 0.087 0.811
I 0.489 0.340 0.330
I 0.157 0.180 0.565
I 0.831 0.504 0.045
I 0.350 0.748 0.071
I 0.682 0.434 0.566
I 0.978 0.615 0.298
I 0.963 0.363 0.792
Energy 60.08 meV per atom.

O7: a 7.576, b 8.139, c 15.005, α 73.9, β 88.5, γ 89.0
Ga 0.906 0.794 0.414
Ga 0.065 0.526 0.927
Pd 0.721 0.052 0.403
Li 0.302 0.840 0.844
Pd 0.321 0.043 0.420
Li 0.678 0.802 0.931
I 0.487 0.586 0.808
I 0.507 0.846 0.317
I 0.162 0.741 0.534
I 0.828 0.987 0.058
I 0.357 0.224 0.088
I 0.658 0.960 0.586
I 0.005 0.104 0.290
I 0.968 0.831 0.804
Ga 0.828 0.254 0.487
Ga 0.152 0.046 0.007
Pd 0.731 0.549 0.398
Pd 0.272 0.300 0.903
Li 0.319 0.533 0.426
Li 0.679 0.297 0.925
I 0.506 0.106 0.817
I 0.502 0.342 0.318
I 0.157 0.218 0.541
I 0.795 0.485 0.052
I 0.309 0.747 0.045
I 0.641 0.461 0.577
I 0.024 0.603 0.292
I 0.982 0.329 0.796
Energy 69.18 meV per atom.

O8: a 7.534, b 8.226, c 14.906, α 72.8, β 88.1, γ 89.3
Ga 0.931 0.773 0.421
Ga 0.085 0.533 0.919
Li 0.695 0.082 0.345
Pd 0.248 0.800 0.890
Li 0.312 0.045 0.433
Pd 0.660 0.803 0.937
I 0.457 0.592 0.802
I 0.515 0.838 0.307
I 0.180 0.727 0.552
I 0.854 0.983 0.066
I 0.357 0.220 0.072
I 0.674 0.995 0.546
I 0.038 0.090 0.305
I 0.939 0.860 0.803
Ga 0.836 0.290 0.502
Ga 0.156 0.006 0.978
Pd 0.728 0.549 0.398
Pd 0.260 0.292 0.894
Li 0.324 0.540 0.428
Li 0.661 0.276 0.939
I 0.485 0.084 0.815
I 0.507 0.361 0.310
I 0.154 0.228 0.561
I 0.822 0.497 0.043
I 0.366 0.727 0.067
I 0.624 0.470 0.585
I 0.037 0.584 0.294
I 0.957 0.362 0.798
Energy 69.18 meV per atom.

O9: a 7.489, b 8.312, c 14.672, α 75.4, β 91.0, γ 89.3
Ga 0.876 0.827 0.441
Ga 0.058 0.556 0.923
Pd 0.734 0.106 0.390
Pd 0.264 0.801 0.898
Li 0.332 0.030 0.440
Li 0.664 0.774 0.932
I 0.472 0.603 0.805
I 0.536 0.889 0.301
I 0.163 0.722 0.545
I 0.836 0.956 0.063
I 0.313 0.211 0.043
I 0.646 0.949 0.567
I 0.042 0.091 0.300
I 0.953 0.865 0.796
Ga 0.862 0.318 0.457
Ga 0.156 0.957 0.003
Pd 0.736 0.603 0.389
Li 0.292 0.322 0.838
Pd 0.333 0.534 0.435
Li 0.673 0.260 0.937
I 0.485 0.074 0.812
I 0.513 0.379 0.312
I 0.136 0.214 0.565
I 0.805 0.467 0.055
I 0.366 0.698 0.086
I 0.622 0.455 0.567
I 0.047 0.583 0.307
I 0.947 0.362 0.804
Energy 69.97 meV per atom.

O10: a 7.672, b 8.064, c 14.942, α 74.3, β 90.4, γ 90.0
Ga 0.918 0.772 0.462
Ga 0.068 0.550 0.909
Li 0.690 0.066 0.351
Pd 0.252 0.807 0.903
Li 0.341 0.030 0.443
Pd 0.649 0.796 0.920
I 0.483 0.596 0.819
I 0.473 0.848 0.310
I 0.223 0.720 0.566
I 0.800 0.989 0.032
I 0.292 0.212 0.088
I 0.695 0.991 0.553
I 0.027 0.110 0.321
I 0.982 0.861 0.786
Ga 0.916 0.270 0.465
Ga 0.138 0.011 0.988
Li 0.689 0.589 0.352
Pd 0.253 0.300 0.903
Li 0.340 0.533 0.443
Pd 0.650 0.294 0.919
I 0.483 0.095 0.820
I 0.496 0.349 0.309
I 0.203 0.220 0.566
I 0.802 0.492 0.027
I 0.293 0.710 0.087
I 0.695 0.461 0.554
I 0.027 0.574 0.321
I 0.981 0.361 0.786
Energy 129.56 meV per atom.

## Every temperature

Canonical Monte Carlo (mchammer), cooling 16 boxes of 6×6×6 cells with 1728 shared sites, for about 117 kept sweeps at each temperature. Energies are from the lowest ordering in DFT, and ± is the standard error over the boxes. Vibrations are left out. The random limit has 111.77 meV per atom (± 27.20 over refits). That ± is of its height over the lowest ordering's fitted energy. The limit's entropy is 0.1980 k per atom, from which the rest is integrated. Its error grows on cooling, and can take it below zero
| T (K) | Energy (meV/atom) | Heat capacity (k per shared site) | Entropy (k/atom) | Free energy (meV/atom) |
| --- | --- | --- | --- | --- |
| 40000 | 100.29 ± 0.09 | 0.012 ± 0.001 | 0.1964 | −576.60 |
| 16000 | 82.25 ± 0.09 | 0.065 ± 0.003 | 0.1872 | −175.88 |
| 9000 | 60.97 ± 0.10 | 0.200 ± 0.009 | 0.1658 | −67.60 |
| 6000 | 40.64 ± 0.08 | 0.345 ± 0.016 | 0.1330 | −28.13 |
| 5170 | 32.66 ± 0.07 | 0.426 ± 0.013 | 0.1163 | −19.17 |
| 4971 | 30.61 ± 0.06 | 0.396 ± 0.015 | 0.1116 | −17.22 |
| 4772 | 28.55 ± 0.05 | 0.410 ± 0.009 | 0.1067 | −15.34 |
| 4574 | 26.32 ± 0.05 | 0.428 ± 0.011 | 0.1012 | −13.57 |
| 4375 | 24.14 ± 0.05 | 0.466 ± 0.017 | 0.0956 | −11.88 |
| 4176 | 21.98 ± 0.04 | 0.453 ± 0.012 | 0.0897 | −10.29 |
| 4000 | 19.95 ± 0.05 | 0.474 ± 0.015 | 0.0839 | −8.97 |
| 3778 | 17.39 ± 0.04 | 0.484 ± 0.015 | 0.0763 | −7.44 |
| 3579 | 15.18 ± 0.05 | 0.457 ± 0.017 | 0.0693 | −6.19 |
| 3380 | 13.05 ± 0.07 | 0.450 ± 0.022 | 0.0622 | −5.06 |
| 3182 | 10.84 ± 0.06 | 0.448 ± 0.024 | 0.0544 | −4.06 |
| 3000 | 8.99 ± 0.07 | 0.399 ± 0.031 | 0.0474 | −3.26 |
| 2400 | 3.79 ± 0.10 | 0.184 ± 0.018 | 0.0248 | −1.33 |
| 2000 | 1.68 ± 0.08 | 0.116 ± 0.018 | 0.0135 | −0.66 |
| 1700 | 0.50 ± 0.07 | 0.034 ± 0.007 | 0.0061 | −0.39 |
| 1450 | 0.25 ± 0.05 | 0.049 ± 0.012 | 0.0042 | −0.28 |
| 1200 | −0.06 ± 0.05 | 0.010 ± 0.004 | 0.0015 | −0.22 |
| 1050 | −0.20 ± 0.04 | 0.012 ± 0.009 | 0.0001 | −0.20 |
| 900 | −0.23 ± 0.04 | 0.009 ± 0.006 | −0.0003 | −0.21 |
| 780 | −0.28 ± 0.03 | 0.009 ± 0.006 | −0.0010 | −0.21 |
| 680 | −0.31 ± 0.03 | 0.000 ± 0.000 | −0.0015 | −0.22 |
| 600 | −0.32 ± 0.03 | 0.010 ± 0.008 | −0.0017 | −0.23 |
| 520 | −0.36 ± 0.02 | 0.006 ± 0.006 | −0.0025 | −0.25 |
| 450 | −0.37 ± 0.01 | 0.016 ± 0.016 | −0.0028 | −0.26 |
| 390 | −0.38 ± 0.00 | 0.000 ± 0.000 | −0.0030 | −0.28 |
| 340 | −0.38 ± 0.00 | 0.000 ± 0.000 | −0.0030 | −0.29 |
| 300 | −0.38 ± 0.00 | 0.000 ± 0.000 | −0.0030 | −0.30 |
| 260 | −0.38 ± 0.00 | 0.000 ± 0.000 | −0.0030 | −0.31 |
| 225 | −0.38 ± 0.00 | 0.000 ± 0.000 | −0.0030 | −0.32 |
| 195 | −0.38 ± 0.00 | 0.000 ± 0.000 | −0.0030 | −0.33 |
| 170 | −0.38 ± 0.00 | 0.000 ± 0.000 | −0.0030 | −0.34 |
| 145 | −0.38 ± 0.00 | 0.000 ± 0.000 | −0.0030 | −0.34 |
| 125 | −0.38 ± 0.00 | 0.000 ± 0.000 | −0.0030 | −0.35 |
| 105 | −0.38 ± 0.00 | 0.000 ± 0.000 | −0.0030 | −0.35 |
| 90 | −0.38 ± 0.00 | 0.000 ± 0.000 | −0.0030 | −0.36 |
| 75 | −0.38 ± 0.00 | 0.000 ± 0.000 | −0.0030 | −0.36 |
| 62 | −0.38 ± 0.00 | 0.000 ± 0.000 | −0.0030 | −0.36 |
| 50 | −0.38 ± 0.00 | 0.000 ± 0.000 | −0.0030 | −0.37 |
| 40 | −0.38 ± 0.00 | 0.000 ± 0.000 | −0.0030 | −0.37 |

Order of Li/Pd in those boxes. α is the Warren–Cowley parameter of a shell, with its number of neighbours: negative where unlike neighbours are commoner than by chance. The strongest wave's share of the occupations' variance, and the correlation beyond a quarter of the box along each axis (a root mean square), are near 0 without long-range order. Both leave out the order that comes from each element's preference for kinds of site, which the next table has, so they are also 0 in a crystal that is fully ordered in that way
| T (K) | α at 3.05 Å (1) | α at 4.10 Å (2) | α at 4.65 Å (1) | α at 5.11 Å (2) | α at 6.23 Å (3) | Strongest wave | Far along a | Far along b | Far along c |
| --- | --- | --- | --- | --- | --- | --- | --- | --- | --- |
| 40000 | −0.019 | 0.007 | −0.003 | −0.017 | −0.020 | 0.019 | 0.03 | 0.03 | 0.03 |
| 16000 | −0.086 | 0.062 | −0.052 | −0.085 | −0.089 | 0.018 | 0.02 | 0.02 | 0.02 |
| 9000 | −0.225 | 0.195 | −0.184 | −0.225 | −0.230 | 0.016 | 0.02 | 0.02 | 0.02 |
| 6000 | −0.427 | 0.398 | −0.390 | −0.424 | −0.428 | 0.012 | 0.02 | 0.02 | 0.02 |
| 5170 | −0.519 | 0.497 | −0.490 | −0.518 | −0.520 | 0.010 | 0.01 | 0.01 | 0.01 |
| 4971 | −0.545 | 0.525 | −0.520 | −0.544 | −0.547 | 0.009 | 0.01 | 0.01 | 0.01 |
| 4772 | −0.571 | 0.553 | −0.548 | −0.572 | −0.574 | 0.009 | 0.01 | 0.01 | 0.01 |
| 4574 | −0.600 | 0.584 | −0.578 | −0.600 | −0.602 | 0.008 | 0.01 | 0.01 | 0.01 |
| 4375 | −0.630 | 0.615 | −0.610 | −0.628 | −0.631 | 0.007 | 0.01 | 0.01 | 0.01 |
| 4176 | −0.659 | 0.646 | −0.642 | −0.658 | −0.660 | 0.007 | 0.01 | 0.01 | 0.01 |
| 4000 | −0.687 | 0.675 | −0.672 | −0.687 | −0.688 | 0.006 | 0.01 | 0.01 | 0.01 |
| 3778 | −0.723 | 0.713 | −0.710 | −0.723 | −0.724 | 0.006 | 0.01 | 0.01 | 0.01 |
| 3579 | −0.755 | 0.748 | −0.745 | −0.755 | −0.756 | 0.005 | 0.01 | 0.01 | 0.01 |
| 3380 | −0.786 | 0.780 | −0.779 | −0.786 | −0.787 | 0.004 | 0.01 | 0.01 | 0.01 |
| 3182 | −0.819 | 0.815 | −0.814 | −0.820 | −0.821 | 0.004 | 0.00 | 0.00 | 0.00 |
| 3000 | −0.849 | 0.845 | −0.844 | −0.848 | −0.849 | 0.003 | 0.00 | 0.00 | 0.00 |
| 2400 | −0.931 | 0.930 | −0.930 | −0.931 | −0.931 | 0.001 | 0.00 | 0.00 | 0.00 |
| 2000 | −0.966 | 0.965 | −0.965 | −0.966 | −0.966 | 0.001 | 0.00 | 0.00 | 0.00 |
| 1700 | −0.985 | 0.985 | −0.985 | −0.985 | −0.985 | 0.000 | 0.00 | 0.00 | 0.00 |
| 1450 | −0.989 | 0.989 | −0.989 | −0.989 | −0.989 | 0.000 | 0.00 | 0.00 | 0.00 |
| 1200 | −0.994 | 0.994 | −0.994 | −0.994 | −0.994 | 0.000 | 0.00 | 0.00 | 0.00 |
| 1050 | −0.997 | 0.997 | −0.997 | −0.997 | −0.997 | 0.000 | 0.00 | 0.00 | 0.00 |
| 900 | −0.997 | 0.997 | −0.997 | −0.997 | −0.997 | 0.000 | 0.00 | 0.00 | 0.00 |
| 780 | −0.998 | 0.998 | −0.998 | −0.998 | −0.998 | 0.000 | 0.00 | 0.00 | 0.00 |
| 680 | −0.999 | 0.999 | −0.999 | −0.999 | −0.999 | 0.000 | 0.00 | 0.00 | 0.00 |
| 600 | −0.999 | 0.999 | −0.999 | −0.999 | −0.999 | 0.000 | 0.00 | 0.00 | 0.00 |
| 520 | −1.000 | 1.000 | −1.000 | −1.000 | −1.000 | 0.000 | 0.00 | 0.00 | 0.00 |
| 450 | −1.000 | 1.000 | −1.000 | −1.000 | −1.000 | 0.000 | 0.00 | 0.00 | 0.00 |
| 390 | −1.000 | 1.000 | −1.000 | −1.000 | −1.000 | 0.000 | 0.00 | 0.00 | 0.00 |
| 340 | −1.000 | 1.000 | −1.000 | −1.000 | −1.000 | 0.000 | 0.00 | 0.00 | 0.00 |
| 300 | −1.000 | 1.000 | −1.000 | −1.000 | −1.000 | 0.000 | 0.00 | 0.00 | 0.00 |
| 260 | −1.000 | 1.000 | −1.000 | −1.000 | −1.000 | 0.000 | 0.00 | 0.00 | 0.00 |
| 225 | −1.000 | 1.000 | −1.000 | −1.000 | −1.000 | 0.000 | 0.00 | 0.00 | 0.00 |
| 195 | −1.000 | 1.000 | −1.000 | −1.000 | −1.000 | 0.000 | 0.00 | 0.00 | 0.00 |
| 170 | −1.000 | 1.000 | −1.000 | −1.000 | −1.000 | 0.000 | 0.00 | 0.00 | 0.00 |
| 145 | −1.000 | 1.000 | −1.000 | −1.000 | −1.000 | 0.000 | 0.00 | 0.00 | 0.00 |
| 125 | −1.000 | 1.000 | −1.000 | −1.000 | −1.000 | 0.000 | 0.00 | 0.00 | 0.00 |
| 105 | −1.000 | 1.000 | −1.000 | −1.000 | −1.000 | 0.000 | 0.00 | 0.00 | 0.00 |
| 90 | −1.000 | 1.000 | −1.000 | −1.000 | −1.000 | 0.000 | 0.00 | 0.00 | 0.00 |
| 75 | −1.000 | 1.000 | −1.000 | −1.000 | −1.000 | 0.000 | 0.00 | 0.00 | 0.00 |
| 62 | −1.000 | 1.000 | −1.000 | −1.000 | −1.000 | 0.000 | 0.00 | 0.00 | 0.00 |
| 50 | −1.000 | 1.000 | −1.000 | −1.000 | −1.000 | 0.000 | 0.00 | 0.00 | 0.00 |
| 40 | −1.000 | 1.000 | −1.000 | −1.000 | −1.000 | 0.000 | 0.00 | 0.00 | 0.00 |

The three sizes side by side, as 4×4×2 / 6×4×4 / 6×6×6 cells, with about 2667 / 440 / 117 kept sweeps at each temperature. A larger box whose energy stays above a smaller one's may have fallen out of equilibrium, and its entropy is then too high
| T (K) | Energy (meV/atom) | Heat capacity (k per shared site) | Strongest wave of Li/Pd |
| --- | --- | --- | --- |
| 40000 | 100.30 / 100.52 / 100.29 | 0.01 / 0.01 / 0.01 | 0.10 / 0.04 / 0.02 |
| 16000 | 82.47 / 82.47 / 82.25 | 0.07 / 0.07 / 0.06 | 0.10 / 0.04 / 0.02 |
| 9000 | 60.69 / 60.91 / 60.97 | 0.21 / 0.21 / 0.20 | 0.08 / 0.03 / 0.02 |
| 6000 | 40.32 / 40.50 / 40.64 | 0.37 / 0.36 / 0.34 | 0.06 / 0.02 / 0.01 |
| 5170 | 32.33 / 32.66 / 32.66 | 0.40 / 0.44 / 0.43 | 0.05 / 0.02 / 0.01 |
| 4971 | 30.34 / 30.66 / 30.61 | 0.42 / 0.43 / 0.40 | 0.05 / 0.02 / 0.01 |
| 4772 | 28.18 / 28.35 / 28.55 | 0.44 / 0.43 / 0.41 | 0.04 / 0.02 / 0.01 |
| 4574 | 26.02 / 26.30 / 26.32 | 0.44 / 0.45 / 0.43 | 0.04 / 0.02 / 0.01 |
| 4375 | 23.91 / 24.14 / 24.14 | 0.47 / 0.45 / 0.47 | 0.04 / 0.02 / 0.01 |
| 4176 | 21.67 / 21.79 / 21.98 | 0.46 / 0.46 / 0.45 | 0.04 / 0.01 / 0.01 |
| 4000 | 19.74 / 19.92 / 19.95 | 0.46 / 0.48 / 0.47 | 0.03 / 0.01 / 0.01 |
| 3778 | 17.05 / 17.35 / 17.39 | 0.46 / 0.45 / 0.48 | 0.03 / 0.01 / 0.01 |
| 3579 | 14.91 / 15.10 / 15.18 | 0.46 / 0.45 / 0.46 | 0.02 / 0.01 / 0.00 |
| 3380 | 12.59 / 12.89 / 13.05 | 0.43 / 0.44 / 0.45 | 0.02 / 0.01 / 0.00 |
| 3182 | 10.50 / 10.80 / 10.84 | 0.42 / 0.41 / 0.45 | 0.02 / 0.01 / 0.00 |
| 3000 | 8.76 / 8.91 / 8.99 | 0.41 / 0.37 / 0.40 | 0.01 / 0.01 / 0.00 |
| 2400 | 3.34 / 3.65 / 3.79 | 0.29 / 0.28 / 0.18 | 0.01 / 0.00 / 0.00 |
| 2000 | 0.85 / 1.39 / 1.68 | 0.17 / 0.18 / 0.12 | 0.00 / 0.00 / 0.00 |
| 1700 | −0.07 / 0.19 / 0.50 | 0.08 / 0.06 / 0.03 | 0.00 / 0.00 / 0.00 |
| 1450 | −0.31 / −0.23 / 0.25 | 0.02 / 0.02 / 0.05 | 0.00 / 0.00 / 0.00 |
| 1200 | −0.38 / −0.38 / −0.06 | 0.00 / 0.00 / 0.01 | 0.00 / 0.00 / 0.00 |
| 1050 | −0.38 / −0.38 / −0.20 | 0.00 / 0.00 / 0.01 | 0.00 / 0.00 / 0.00 |
| 900 | −0.38 / −0.38 / −0.23 | 0.00 / 0.00 / 0.01 | 0.00 / 0.00 / 0.00 |
| 780 | −0.38 / −0.38 / −0.28 | 0.00 / 0.00 / 0.01 | 0.00 / 0.00 / 0.00 |
| 680 | −0.38 / −0.38 / −0.31 | 0.00 / 0.00 / 0.00 | 0.00 / 0.00 / 0.00 |
| 600 | −0.38 / −0.38 / −0.32 | 0.00 / 0.00 / 0.01 | 0.00 / 0.00 / 0.00 |
| 520 | −0.38 / −0.38 / −0.36 | 0.00 / 0.00 / 0.01 | 0.00 / 0.00 / 0.00 |
| 450 | −0.38 / −0.38 / −0.37 | 0.00 / 0.00 / 0.02 | 0.00 / 0.00 / 0.00 |
| 390 | −0.38 / −0.38 / −0.38 | 0.00 / 0.00 / 0.00 | 0.00 / 0.00 / 0.00 |
| 340 | −0.38 / −0.38 / −0.38 | 0.00 / 0.00 / 0.00 | 0.00 / 0.00 / 0.00 |
| 300 | −0.38 / −0.38 / −0.38 | 0.00 / 0.00 / 0.00 | 0.00 / 0.00 / 0.00 |
| 260 | −0.38 / −0.38 / −0.38 | 0.00 / 0.00 / 0.00 | 0.00 / 0.00 / 0.00 |
| 225 | −0.38 / −0.38 / −0.38 | 0.00 / 0.00 / 0.00 | 0.00 / 0.00 / 0.00 |
| 195 | −0.38 / −0.38 / −0.38 | 0.00 / 0.00 / 0.00 | 0.00 / 0.00 / 0.00 |
| 170 | −0.38 / −0.38 / −0.38 | 0.00 / 0.00 / 0.00 | 0.00 / 0.00 / 0.00 |
| 145 | −0.38 / −0.38 / −0.38 | 0.00 / 0.00 / 0.00 | 0.00 / 0.00 / 0.00 |
| 125 | −0.38 / −0.38 / −0.38 | 0.00 / 0.00 / 0.00 | 0.00 / 0.00 / 0.00 |
| 105 | −0.38 / −0.38 / −0.38 | 0.00 / 0.00 / 0.00 | 0.00 / 0.00 / 0.00 |
| 90 | −0.38 / −0.38 / −0.38 | 0.00 / 0.00 / 0.00 | 0.00 / 0.00 / 0.00 |
| 75 | −0.38 / −0.38 / −0.38 | 0.00 / 0.00 / 0.00 | 0.00 / 0.00 / 0.00 |
| 62 | −0.38 / −0.38 / −0.38 | 0.00 / 0.00 / 0.00 | 0.00 / 0.00 / 0.00 |
| 50 | −0.38 / −0.38 / −0.38 | 0.00 / 0.00 / 0.00 | 0.00 / 0.00 / 0.00 |
| 40 | −0.38 / −0.38 / −0.38 | 0.00 / 0.00 / 0.00 | 0.00 / 0.00 / 0.00 |
